# Piezoelectricity, polarisation and second harmonics: Yb4Pb3Se3N12, polymorph S26

The nominal charges in Yb4Pb3Se3N12 are Yb +3, Pb +4, Se +4 and N -3.

Settings, polymorph S26 of Yb4Pb3Se3N12
Our DFT code, 500 eV, 0 K, no spin–orbit coupling; structure and forces: r²SCAN+rVV10 with a Hubbard U of 4.36 eV on Yb; field response: HSE06
U of 4.36 eV on Yb: the same as in the magnetic calculations, where it is matched to HSE06
collinear spins, 0.0 μB in the cell: opposed moments (2 Yb up, 2 Yb down), reached from a start in another order; the lowest order of the magnetic calculations needs a larger cell
error bars cover: the Born charges and frequencies, but not the strained cells' k-mesh, cutoff or step; for any second harmonics, the program's bound; never the functional's error or temperature
not calculated: domains, averaging over orderings

Piezoelectric stress tensor e (C/m²), atoms held, polymorph S26 of Yb4Pb3Se3N12, point group 1, single domain
   xx      yy      zz      yz      xz     xy
x  -0.001  0.000   0.000   0.001   0.099  -0.019
y  -0.023  -0.015  0.006   -0.042  0.001  0.000
z  0.035   -0.015  -0.026  0.001   0.000  0.005
with the atoms free: undefined
modes within their noise of zero: 9 cm⁻¹ (A)

Polarisation, linear in the Born charges, from the nearest centrosymmetric arrangement in the cell
largest shift: 0.93 Å
polarisation: undefined, no reference near enough

Static second-harmonic coefficients
not calculated

Wall time and hardware
Our DFT code, r²SCAN+rVV10+U with spin, the stress and forces of a strained cell: 22 atoms (P1 at rest), 10×9×2 k-points, 500 eV, 122 s (median of 12 runs) on one NVIDIA H100 GPU
